# A search for the first reaction for S2: LiAgH2O2

Its self-consistent runs, the preliminary ones and those for corrections included. Energies and band edges depend on the cutoff and k-points, and different programs and functionals share no zero
| Program | Functional | Cutoff (eV) | Cell | Å³/atom | k-points | Energy (eV) | Pressure (GPa) | Largest force (eV/Å) |
| --- | --- | --- | --- | --- | --- | --- | --- | --- |
| VASP | r2scan+rvv10 (spin) | 500 | Ag4O4 | 13.552 | 18 | −99.57934 |  | 0.1103 |
| VASP | r2scan+rvv10 | 600 | Ag4O4 | 13.213 | 18 | −99.66034 | 0.028 | 0.0141 |
| VASP | r2scan+rvv10 | 600 | Ag4O4 | 13.213 | 82 | −99.67556 | 0.003 | 0.0161 |
| VASP | r2scan+rvv10 | 600 | Ag4O4 | 13.213 | 56 | −99.67621 | −0.004 | 0.0181 |
| VASP | r2scan+rvv10 (spin) | 500 | Ag6O2 | 15.246 | 13 | −125.16731 |  | 0.0691 |
| VASP | r2scan+rvv10 | 600 | Ag6O2 | 14.980 | 14 | −125.28953 | 0.043 | 0.0088 |
| VASP | r2scan+rvv10 (spin) | 500 | Ag6O2 | 14.980 | 37 | −125.18265 |  | 0.0226 |
| VASP | r2scan+rvv10 | 500 | Ag6O2 | 14.980 | 37 | −125.18265 |  | 0.0228 |
| VASP | r2scan+rvv10 | 600 | Ag6O2 | 14.980 | 65 | −125.28565 | 0.066 | 0.0145 |
| VASP | r2scan+rvv10 (spin) | 500 | Li8H8O8 | 7.588 | 9 | −145.86341 |  | 0.0946 |
| VASP | r2scan+rvv10 | 600 | Li8H8O8 | 7.556 | 7 | −145.95356 | −0.006 | 0.0033 |
| VASP | r2scan+rvv10 | 600 | Li8H8O8 | 7.556 | 20 | −145.95392 | −0.167 | 0.0033 |
| VASP | r2scan+rvv10 (spin) | 500 | Li2H6O4 | 7.733 | 30 | −68.22255 |  | 0.1504 |
| VASP | r2scan+rvv10 | 600 | Li2H6O4 | 7.329 | 22 | −68.28699 | 0.141 | 0.0327 |
| VASP | r2scan+rvv10 | 600 | Li2H6O4 | 7.329 | 132 | −68.28717 | −0.050 | 0.0341 |
| VASP | r2scan+rvv10 | 600 | O1H2 | 650.000 | 1 | −15.06426 | −0.002 | 0.0012 |
| VASP | r2scan+rvv10 | 600 | O1H2 | 650.000 | 1 | −15.06427 | −0.002 | 0.0012 |
| VASP | r2scan+rvv10 (spin) | 500 | H24O12 | 7.553 | 6 | −189.25167 |  | 0.1471 |
| VASP | r2scan+rvv10 | 600 | H24O12 | 7.623 | 6 | −189.36414 | 0.038 | 0.0126 |
| VASP | r2scan+rvv10 | 600 | H24O12 | 7.623 | 16 | −189.36394 | −0.233 | 0.0126 |
| VASP | r2scan+rvv10 (spin) | 500 | H24O12 | 7.799 | 6 | −189.14530 |  | 0.1302 |
| VASP | r2scan+rvv10 | 600 | H24O12 | 7.701 | 6 | −189.29031 | 0.011 | 0.0062 |
| VASP | r2scan+rvv10 | 600 | H24O12 | 7.701 | 18 | −189.29003 | −0.193 | 0.0065 |
| VASP | r2scan+rvv10 (spin) | 500 | H8O4 | 6.227 | 12 | −63.04217 |  | 0.1829 |
| VASP | r2scan+rvv10 | 600 | H8O4 | 6.064 | 12 | −63.09340 | 0.126 | 0.0226 |
| VASP | r2scan+rvv10 | 600 | H8O4 | 6.064 | 40 | −63.09294 | −0.169 | 0.0225 |
